# Phonons of S1 in DFT: Pd2SCl6

Calculated with VASP (r²SCAN+rVV10) and phonopy.

## The displacements

| Run | Atom | Displacement (Å) | Energy above the undisplaced cell (meV) | Restoring force over displacement (eV/Å²) | Electronic steps |
| --- | --- | --- | --- | --- | --- |
| 1 | S 1 | 0.0125 −0.0027 0.0154 | 2.43 | 13.954 | 11 |
| 2 | S 1 | 0.0033 −0.0124 −0.0153 | 3.02 | 13.096 | 10 |
| 3 | S 1 | 0.0132 0.0150 0.0001 | 2.47 | 12.464 | 10 |
| 4 | Cl 5 | 0.0125 −0.0027 0.0154 | 1.08 | 5.306 | 10 |
| 5 | Cl 5 | 0.0033 −0.0124 −0.0153 | 0.69 | 3.764 | 10 |
| 6 | Cl 5 | 0.0132 0.0150 0.0001 | 0.93 | 4.969 | 10 |
| 7 | Cl 7 | 0.0125 −0.0027 0.0154 | 0.98 | 5.578 | 10 |
| 8 | Cl 7 | 0.0033 −0.0124 −0.0153 | 0.19 | 2.376 | 10 |
| 9 | Cl 7 | 0.0132 0.0150 0.0001 | 1.62 | 7.697 | 10 |
| 10 | Cl 9 | 0.0125 −0.0027 0.0154 | 1.10 | 7.570 | 10 |
| 11 | Cl 9 | 0.0033 −0.0124 −0.0153 | 1.83 | 6.230 | 10 |
| 12 | Cl 9 | 0.0132 0.0150 0.0001 | 0.56 | 2.541 | 10 |
| 13 | Cl 13 | 0.0125 −0.0027 0.0154 | 1.51 | 7.837 | 10 |
| 14 | Cl 13 | 0.0033 −0.0124 −0.0153 | 0.59 | 3.122 | 10 |
| 15 | Cl 13 | 0.0132 0.0150 0.0001 | 1.60 | 7.640 | 11 |
| 16 | Cl 21 | 0.0125 −0.0027 0.0154 | 0.94 | 4.822 | 10 |
| 17 | Cl 21 | 0.0033 −0.0124 −0.0153 | 1.62 | 8.636 | 10 |
| 18 | Cl 21 | 0.0132 0.0150 0.0001 | 0.95 | 4.127 | 10 |
| 19 | Cl 23 | 0.0125 −0.0027 0.0154 | 1.30 | 6.645 | 10 |
| 20 | Cl 23 | 0.0033 −0.0124 −0.0153 | 2.02 | 9.479 | 10 |
| 21 | Cl 23 | 0.0132 0.0150 0.0001 | 1.78 | 9.080 | 10 |
| 22 | Pd 29 | 0.0125 −0.0027 0.0154 | 2.67 | 13.070 | 10 |
| 23 | Pd 29 | 0.0033 −0.0124 −0.0153 | 2.24 | 11.349 | 10 |
| 24 | Pd 29 | 0.0132 0.0150 0.0001 | 3.89 | 19.623 | 10 |
| 25 | Pd 33 | 0.0125 −0.0027 0.0154 | 1.82 | 9.097 | 10 |
| 26 | Pd 33 | 0.0033 −0.0124 −0.0153 | 3.34 | 16.737 | 10 |
| 27 | Pd 33 | 0.0132 0.0150 0.0001 | 3.60 | 18.022 | 10 |
| 28 | Pd 35 | 0.0125 −0.0027 0.0154 | 3.13 | 15.652 | 10 |
| 29 | Pd 35 | 0.0033 −0.0124 −0.0153 | 2.42 | 12.053 | 10 |
| 30 | Pd 35 | 0.0132 0.0150 0.0001 | 1.15 | 5.734 | 10 |
| 31 | S 1 | −0.0125 0.0027 −0.0154 | 3.29 | 14.597 | 10 |
| 32 | S 1 | −0.0033 0.0124 0.0153 | 2.11 | 12.564 | 10 |
| 33 | S 1 | −0.0132 −0.0150 −0.0001 | 2.61 | 12.887 | 10 |
| 34 | Cl 5 | −0.0125 0.0027 −0.0154 | 1.06 | 5.414 | 10 |
| 35 | Cl 5 | −0.0033 0.0124 0.0153 | 0.80 | 3.737 | 10 |
| 36 | Cl 5 | −0.0132 −0.0150 −0.0001 | 1.06 | 5.053 | 10 |
| 37 | Cl 7 | −0.0125 0.0027 −0.0154 | 1.27 | 5.658 | 10 |
| 38 | Cl 7 | −0.0033 0.0124 0.0153 | 0.77 | 2.442 | 10 |
| 39 | Cl 7 | −0.0132 −0.0150 −0.0001 | 1.57 | 8.317 | 10 |
| 40 | Cl 9 | −0.0125 0.0027 −0.0154 | 2.00 | 7.987 | 10 |
| 41 | Cl 9 | −0.0033 0.0124 0.0153 | 0.60 | 5.964 | 10 |
| 42 | Cl 9 | −0.0132 −0.0150 −0.0001 | 0.46 | 2.545 | 10 |
| 43 | Cl 13 | −0.0125 0.0027 −0.0154 | 1.52 | 7.343 | 10 |
| 44 | Cl 13 | −0.0033 0.0124 0.0153 | 0.67 | 3.198 | 10 |
| 45 | Cl 13 | −0.0132 −0.0150 −0.0001 | 1.58 | 8.302 | 10 |
| 46 | Cl 21 | −0.0125 0.0027 −0.0154 | 1.01 | 4.950 | 10 |
| 47 | Cl 21 | −0.0033 0.0124 0.0153 | 1.82 | 8.508 | 10 |
| 48 | Cl 21 | −0.0132 −0.0150 −0.0001 | 0.68 | 4.002 | 10 |
| 49 | Cl 23 | −0.0125 0.0027 −0.0154 | 1.38 | 6.749 | 10 |
| 50 | Cl 23 | −0.0033 0.0124 0.0153 | 1.93 | 10.295 | 10 |
| 51 | Cl 23 | −0.0132 −0.0150 −0.0001 | 1.92 | 9.426 | 10 |
| 52 | Pd 29 | −0.0125 0.0027 −0.0154 | 2.56 | 13.075 | 10 |
| 53 | Pd 29 | −0.0033 0.0124 0.0153 | 2.26 | 11.231 | 10 |
| 54 | Pd 29 | −0.0132 −0.0150 −0.0001 | 4.02 | 19.979 | 10 |
| 55 | Pd 33 | −0.0125 0.0027 −0.0154 | 1.82 | 9.100 | 10 |
| 56 | Pd 33 | −0.0033 0.0124 0.0153 | 3.34 | 16.734 | 10 |
| 57 | Pd 33 | −0.0132 −0.0150 −0.0001 | 3.60 | 18.019 | 10 |
| 58 | Pd 35 | −0.0125 0.0027 −0.0154 | 3.13 | 15.654 | 10 |
| 59 | Pd 35 | −0.0033 0.0124 0.0153 | 2.42 | 12.056 | 10 |
| 60 | Pd 35 | −0.0132 −0.0150 −0.0001 | 1.15 | 5.735 | 10 |

## The run that the report quotes

```
DAV:   4    -0.357807599216E+03   -0.21914E-02   -0.21388E-02  5264   0.935E-01    0.289E-01
DAV:   5    -0.357807661159E+03   -0.61943E-04   -0.25028E-03  4940   0.296E-01    0.137E-01
DAV:   6    -0.357807636817E+03    0.24342E-04   -0.38198E-04  4976   0.154E-01    0.684E-02
DAV:   7    -0.357807659838E+03   -0.23021E-04   -0.13709E-04  5096   0.602E-02    0.265E-02
DAV:   8    -0.357807658269E+03    0.15696E-05   -0.17763E-05  4640   0.224E-02    0.162E-02
DAV:   9    -0.357807656772E+03    0.14966E-05   -0.24025E-06  2348   0.114E-02    0.572E-03
DAV:  10    -0.357807655835E+03    0.93701E-06   -0.19917E-06  2248   0.779E-03
   1 F= -.35780766E+03 E0= -.35780766E+03  d E =-.221716E-53
```

```
  FREE ENERGIE OF THE ION-ELECTRON SYSTEM (eV)
  ---------------------------------------------------
  free  energy   TOTEN  =      -357.80765584 eV

  energy  without entropy=     -357.80765584  energy(sigma->0) =     -357.80765584
 POSITION                                       TOTAL-FORCE (eV/Angst)
 -----------------------------------------------------------------------------------
      7.02286     -2.15008     -5.53523        -0.000709      0.002097      0.027838
      5.93548     -3.52654      2.33601         0.000291      0.003438      0.021440
      9.02495      3.49014     -2.27635        -0.022608     -0.127674     -0.033542
      7.93756      2.11368      5.59489        -0.001488     -0.002545     -0.025756
      4.15611     -4.63040     -2.62819        -0.000921      0.021797     -0.001179
      9.91179      1.78253      5.31749         0.005850      0.000056     -0.003991
      2.16392     -3.46436     -5.28537         0.014996     -0.015496     -0.007771
      7.91960      2.94857      2.66030         0.013706     -0.014854     -0.003533
      8.84171      3.07662     -0.28091        -0.001546     -0.004714      0.047274
      9.47886     -4.73096     -0.32551        -0.007953      0.003523      0.035350
      5.48156      4.69457      0.38517         0.007086     -0.003307     -0.035716
      6.11871     -3.11302      0.34057         0.008165     -0.003793     -0.034077
     13.09215      1.07145     -0.75139        -0.000013     -0.003286      0.000619
      5.61194      1.08965     -0.78122         0.000601     -0.002655     -0.000009
      9.34849     -1.12604      0.84088        -0.000562      0.002839      0.000087
      1.86827     -1.10784      0.81105         0.000593      0.003635     -0.007233
      7.04082     -2.98496     -2.60064        -0.012559      0.014738      0.003308
     12.79651      3.42796      5.34503        -0.163368     -0.045589     -0.020932
      5.04864     -1.81892     -5.25783        -0.003274     -0.000730      0.003646
     10.80432      4.59400      2.68785        -0.004849     -0.001001      0.004328
      6.64039     -0.06932      2.19707         0.000479     -0.009504      0.001396
      7.72778      1.30714     -5.67418         0.000653     -0.009972      0.001863
      3.83327     -1.34848     -1.87005        -0.101849     -0.042379     -0.014764
     11.31348     -1.36667     -1.84022         0.000697      0.003176      0.002155
      7.23265     -1.34353      5.73384        -0.008417     -0.048347     -0.002353
      8.32003      0.03293     -2.13740        -0.000277      0.009328     -0.001552
      3.64694      1.33028      1.89988         0.000271     -0.003176     -0.003371
     11.12716      1.31208      1.92972        -0.000423     -0.002974     -0.002390
      1.67709     -2.15049     -2.27950         0.285651      0.282415      0.050640
      9.17050     -2.15366     -2.24953        -0.000274      0.001667     -0.003334
      5.78992      2.11726      2.30919        -0.000302     -0.001829      0.003181
     13.27014      2.09907      2.33902        -0.000397     -0.002125      0.001810
      3.74011     -0.00910      0.01492        -0.005130     -0.005449     -0.002412
     11.22032     -0.02730      0.04475         0.000483      0.000465      0.000574
      0.00000      0.00000      0.00000        -0.001932      0.002135     -0.001460
      7.48021     -0.01820      0.02983        -0.000670      0.000089     -0.000133
 -----------------------------------------------------------------------------------
    total drift:                                0.000306     -0.000683      0.000742
```

## Frequencies at the wave vectors that the supercell holds, in THz

(0.500, 0.500, 0.500): 0.84 0.92 1.18 1.30 1.46 1.53 1.77 1.87 2.00 2.14 2.25 2.53 2.65 2.72 2.92 2.99 3.02 3.26 3.38 3.63 4.07 4.08 4.26 4.34 4.51 4.63 4.76 4.94 5.01 5.07 5.29 5.37 6.87 6.99 7.65 7.95 8.22 8.30 8.50 8.77 8.84 9.14 9.39 9.40 9.73 9.85 9.90 9.97 10.81 10.90 12.99 13.13 14.39 14.53

Further known sources of error: the phonons' missing dipole–dipole term.
